# Powder patterns and thermal motion: Sr3Sn2Mo7O28, polymorph S45

DFT here is VASP in r²SCAN+rVV10.

The nominal charges in Sr3Sn2Mo7O28 are Sr +2, Sn +4, Mo +6 and O -2.

Conventional cell of polymorph S45 at 300 K, from DFT's static cell and the learned potential's expansion by zero-point and thermal motion together
| Space group | a (Å) | b | c | α (°) | β | γ |
| --- | --- | --- | --- | --- | --- | --- |
| P1 | 6.755 | 6.897 | 14.543 | 84.5 | 80.7 | 79.7 |

Its highest X-ray peaks from 2θ = 3.1° to 70°, simulated for a wavelength of 1.5406 Å and lines 0.12° wide, each given by the reflection that adds the most at its top, and how far the learned potential's own cell would shift that
| h k l | d (Å) | 2θ (°) | Peak's height (highest = 100) | Shift in 2θ (°) |
| --- | --- | --- | --- | --- |
| 1 0 −2 | 4.523 | 19.61 | 47 | −0.07 |
| 1 −1 0 | 4.367 | 20.32 | 52 | −0.07 |
| 0 0 4 | 3.580 | 24.85 | 72 | −0.15 |
| 2 0 1 | 3.312 | 26.90 | 97 | −0.08 |
| 1 2 1 | 3.255 | 27.38 | 100 | 0.11 |
| 1 2 2 | 3.115 | 28.64 | 44 | 0.10 |

Mean square displacements in S45 at 300 K, in the learned potential (Å²)
| O | Sr | Mo | Sn |
| --- | --- | --- | --- |
| 0.0236 | 0.0148 | 0.0124 | 0.0086 |

Limits and warnings
Texture, absorption, anomalous scattering and diffuse scattering are left out.
The cell at 300 K comes from the first-order thermal expansion, whose values by direction in S45 hang on the size of the strain that they are calculated with. So that cell and the peaks' positions are rough.
With the force constants interpolated between the supercell's own wave vectors, S45 has imaginary modes down to 0.23i THz, which are left out of any sum that meets them. At q = (1/8, 0, 0) in the conventional cell's reciprocal axes, interpolation gives 0.23i THz, and a supercell that holds that wave vector gives 0.28 THz. So that mode is an artefact of the interpolation.
In S45 46% of the rms force at 600 K isn't harmonic, so its values at that temperature and above are rough.
No separate long-range electric term is added to the phonons, so the splitting of longitudinal from transverse optical modes is missing at Γ and rough near it.


The expansion behind the warm cell proved to hang on the size of the strains used to find it, so that cell and its lines' angles
  are rough.